# A search for the whole electrode reaction for S40: Na2Li2TiSiF12

Its self-consistent runs, the preliminary ones and those for corrections included. Energies and band edges depend on the cutoff and k-points, and different programs and functionals share no zero
| Program | Functional | Cutoff (eV) | Cell | Å³/atom | k-points | Energy (eV) | Pressure (GPa) | Largest force (eV/Å) |
| --- | --- | --- | --- | --- | --- | --- | --- | --- |
| VASP | r2scan+rvv10 (spin) | 500 | Li4Ti2F12 | 10.523 | 9 | −143.53589 |  | 0.0385 |
| VASP | r2scan+rvv10 | 600 | Li4Ti2F12 | 10.349 | 6 | −143.55449 | −0.008 | 0.0038 |
| VASP | r2scan+rvv10 | 600 | Li4Ti2F12 | 10.349 | 18 | −143.55454 | −0.084 | 0.0045 |
| VASP | r2scan+rvv10 (spin) | 500 | Li6Si3F18 | 9.631 | 10 | −193.22215 |  | 0.0430 |
| VASP | r2scan+rvv10 | 600 | Li6Si3F18 | 9.460 | 6 | −193.21027 | −0.025 | 0.0088 |
| VASP | r2scan+rvv10 | 600 | Li6Si3F18 | 9.460 | 19 | −193.21031 | −0.156 | 0.0083 |
| VASP | r2scan+rvv10 (spin) | 500 | Na6Ti3F18 | 13.632 | 6 | −209.46399 |  | 0.0530 |
| VASP | r2scan+rvv10 | 600 | Na6Ti3F18 | 13.264 | 3 | −209.42937 | 0.018 | 0.0052 |
| VASP | r2scan+rvv10 | 600 | Na6Ti3F18 | 13.264 | 14 | −209.43341 | 0.083 | 0.0051 |
| VASP | r2scan+rvv10 (spin) | 500 | Li1F1 | 8.176 | 20 | −13.27824 |  | 0.0000 |
| VASP | r2scan+rvv10 | 600 | Li1F1 | 7.865 | 16 | −13.28396 | 0.098 | 0.0000 |
| VASP | r2scan+rvv10 | 600 | Li1F1 | 7.865 | 56 | −13.28395 | −0.220 | 0.0000 |
| VASP | r2scan+rvv10 (spin) | 500 | Li30Si8 | 15.609 | 3 | −200.65384 |  | 0.0386 |
| VASP | r2scan+rvv10 | 600 | Li30Si8 | 15.679 | 4 | −200.87439 | 0.052 | 0.0097 |
| VASP | r2scan+rvv10 | 600 | Li30Si8 | 15.679 | 10 | −200.82317 | −0.058 | 0.0156 |
| VASP | r2scan+rvv10 (spin) | 500 | Ti20Si16 | 15.118 | 4 | −467.06467 |  | 0.1577 |
| VASP | r2scan+rvv10 | 600 | Ti20Si16 | 15.006 | 6 | −467.30257 | 0.060 | 0.0135 |
| VASP | r2scan+rvv10 (spin) | 500 | Ti20Si16 | 15.006 | 12 | −467.03592 |  | 0.0390 |
| VASP | r2scan+rvv10 | 500 | Ti20Si16 | 15.006 | 12 | −467.03593 |  | 0.0387 |
| VASP | r2scan+rvv10 | 600 | Ti20Si16 | 15.006 | 18 | −467.34270 | 0.056 | 0.0415 |
| VASP | r2scan+rvv10 (spin) | 500 | Na4 | 37.219 | 10 | −13.22443 |  | 0.0000 |
| VASP | r2scan+rvv10 | 600 | Na4 | 37.002 | 14 | −13.13524 | −0.003 | 0.0000 |
| VASP | r2scan+rvv10 | 600 | Na4 | 37.002 | 72 | −13.11468 | 0.024 | 0.0000 |
